# Excerpts of the magnetic runs: Li2Pb3XeO9 (part 3 of 3)

These runs are our DFT code's, and start from VASP's structure. Unless another functional is named they are based on r²SCAN, with a Hubbard U where the polymorph has one.

The nominal charges in Li2Pb3XeO9 are Li +1, Pb +4, Xe +4 and O -2.

The order that is called the lowest from here on, polymorph S5
ududd in 100/010/001

Heisenberg fit, E = −Σ J s·s′ over pairs of unit spins within 13.5 Å, polymorph S5: 38 orders, rms energy 55.888 meV, rms miss of an order that is left out 55.890 meV
pair  distance (Å)  pairs a cell  J (meV)         error (meV)
O–O   3.38–3.53     5             not determined
O–O   3.69–3.88     3             not determined
O–O   3.93–4.09     3             not determined
O–O   4.29–4.29     1             not determined
O–O   5.92–6.09     3             not determined
O–O   6.15–6.18     2             not determined
O–O   6.42–6.47     4             not determined
O–O   6.63–6.82     7             not determined
O–O   7.20–7.36     3             not determined
O–O   7.51–7.69     3             not determined
O–O   7.73–7.81     3             not determined
O–O   8.67–8.81     2             not determined
O–O   9.02–9.19     4             not determined
O–O   9.26–9.34     4             not determined
O–O   9.47–9.65     3             not determined
O–O   9.67–9.86     5             not determined
O–O   10.01–10.11   7             not determined
O–O   10.21–10.32   2             not determined
O–O   10.44–10.63   2             not determined
O–O   11.04–11.23   5             not determined
O–O   11.24–11.24   1             not determined
O–O   11.55–11.65   2             not determined
O–O   11.79–11.96   3             not determined
O–O   12.07–12.11   11            not determined
O–O   12.31–12.47   3             not determined
O–O   12.53–12.68   3             not determined
O–O   13.06–13.26   9             not determined
O–O   13.40–13.49   5             not determined
a spin had nearly vanished in some of the runs that this fit was given, which can distort the couplings




No Monte Carlo for polymorph S5, as the fit doesn't determine the couplings: it misses an order that is left out by over two fifths of the rms energy
range of the orders' energies, a spin, over k_B (K): 597
a spin had nearly vanished in some of the runs, so this range can include the cost of losing it, and not only that of turning spins

The lowest order after its own relaxation in r²SCAN+D4, polymorph S5
state         atoms  volume (Å³ an atom)  space group  E (eV)         gap (eV)  moments (μB)
lowest order  60     18.448               P1           -186782.09624  1.088     O |m| 0.00 to 0.59



Our DFT code, the lowest of the runs with spin–orbit coupling, polymorph S5. Fully relativistic potentials give this energy a zero of its own
Magnetization: |M| = 1.9999 μB,  M = (-1.4140, +0.0001, -1.4142) μB
E sigma→0 (E₀):  -186377.977285 eV

Our DFT code, high-frequency dielectric tensor by linear response in HSE06, polymorph S5, and the hybrid's share of exact exchange
  3.595   -0.031    0.003
 -0.031    3.285   -0.023
  0.003   -0.023    2.831
3 / trace = 3 / 9.711 = 0.309
Our DFT code warned that the k-mesh looks too coarse for this response.

On the structure relaxed in r2SCAN+EpsX+D4, polymorph S5 (60 atoms, P1, 17.956 Å³ an atom). The gaps are between the points of a coarse k-mesh, and so are upper limits
method and order                E (eV)         gap (eV)  net moment (μB)  moments (μB)
r2SCAN+EpsX+D4, lowest order    -186723.84632  3.281     -2.0             O |m| 0.00 to 0.59
r2SCAN+EpsX+D4, parallel spins  -186722.76209  3.279     6.0              O |m| 0.00 to 0.59
HSE06+D4, lowest order          -186557.33251  2.006     -2.0             O |m| 0.00 to 0.57
runs in which some moments turned over or changed size, to under a third, and which so ended in another state than they started in: the second row
runs in which an O₂ molecule lost its spin, a fault of convergence that leaves the energy too high and can make the gap far too small: the second row

The lowest order's own cell after that relaxation, and its moments over 0.3 μB, polymorph S5
a =   6.5238   0.0062  -0.0297  (Å; length 6.524)
b =  -0.0420   9.9637   0.1794  (Å; length 9.965)
c =  -2.3485  -0.8956  16.5689  (Å; length 16.758)
element  fractional position   moment (μB)
O        0.3925 0.9390 0.8903  +0.56
O        0.4816 0.8434 0.8706  +0.57
O        0.4221 0.5003 0.9798  -0.56
O        0.4966 0.5465 0.9267  -0.57
O        0.8914 0.9905 0.9396  +0.59
O        0.5583 0.2042 0.9654  -0.59
O        0.4493 0.1835 0.0141  -0.55
O        0.9810 0.3355 0.0294  -0.55
O        0.9153 0.4336 0.9980  -0.58
O        0.0156 0.0436 0.9888  +0.54

Starting structure, polymorph S6, as r²SCAN+rVV10 relaxed it
atoms  volume (Å³ an atom)
60     18.168

The state that goes on, after relaxation of the cell and atoms in r²SCAN+D4, polymorph S6
state    atoms  volume (Å³ an atom)  space group  E (eV)        gap (eV)  moments (μB)
start 1  60     18.616               P1           -186782.0226  1.107     O |m| 0.00 to 0.59

The primitive cell to which the supercells and wavevectors below refer, and its spins, polymorph S6
a =   6.6265   0.0000  -0.0060  (Å; length 6.626)
b =  -0.0333  10.1150   0.0246  (Å; length 10.115)
c =  -2.7887  -4.0032  16.6569  (Å; length 17.357)
element  fractional position   moment (μB)
O        0.9935 0.9589 0.7821  +0.57
O        0.5043 0.9467 0.7889  +0.57
O        0.8379 0.9043 0.9684  +0.55
O        0.3144 0.7183 0.8954  +0.58
O        0.7598 0.2162 0.9762  +0.58


The order that is called the lowest from here on, polymorph S6
ududdduduu in 100/011/002
By total energy a primitive cell, a run in another supercell lies below it, because the two supercells' parallel starts differ by more than its lead over that run. Its own supercell's parallel start ended with moments of other sizes, so that lead doesn't compare spin orders, and this order may not be the lowest.


Our DFT code, HSE06, polymorph S6, the lowest order, run in supercell 100/011/002
Crystal: 120 atoms, lattice volume = 2233.870 Å³
Magnetization: 0.0000 μB (440.0000 up, 440.0000 down)
Absolute magnetization: 20.6558 μB (∫|ρ↑−ρ↓|, with the PAW one-centre terms)
E sigma→0 (E₀):  -373096.338328 eV

Our DFT code, HSE06, polymorph S6, a rival (uuddd in 100/010/001), run in supercell 100/011/002
Crystal: 120 atoms, lattice volume = 2233.870 Å³
Magnetization: -4.0000 μB (438.0000 up, 442.0000 down)
Absolute magnetization: 20.6628 μB (∫|ρ↑−ρ↓|, with the PAW one-centre terms)
E sigma→0 (E₀):  -373096.343445 eV

That rival above the lowest order, polymorph S6. It is the closest among the orders that fit one supercell with the lowest, kept their moments before the hybrid and differ from it in the fitted pairs' alignments. The hybrid's difference is rounded to a hundredth of a meV
functional  meV a primitive cell
r²SCAN      482.734
HSE06       -2.560
other orders that lie below that rival in r²SCAN and weren't run in HSE06: 9, the nearest within 5.246 meV of the lowest
the r²SCAN row takes each order's height over its own supercell's parallel start, and one of those runs lost a spin or changed its size, so that row doesn't compare spin orders alone

No Monte Carlo for polymorph S6, as the fit doesn't determine the couplings: it misses an order that is left out by over two fifths of the rms energy
range of the orders' energies, a spin, over k_B (K): 36.3

The lowest order after its own relaxation in r²SCAN+D4, polymorph S6. A supercell has its own k-mesh, so this energy doesn't compare with the primitive cell's
state         atoms  volume (Å³ an atom)  space group  E (eV)         gap (eV)  moments (μB)
lowest order  120    18.41                P1           -373564.24358  1.117     O |m| 0.00 to 0.59


Our DFT code, the lowest of the runs with spin–orbit coupling, polymorph S6. Fully relativistic potentials give this energy a zero of its own
Magnetization: |M| = 0.0000 μB,  M = (-0.0000, -0.0000, -0.0000) μB
E sigma→0 (E₀):  -372756.021121 eV

Our DFT code, high-frequency dielectric response in HSE06, polymorph S6
The run left the spins that it started with, so it sets no share of exact exchange, and the final method is HSE06+D4.

On the structure relaxed in HSE06+D4, polymorph S6 (120 atoms, P1, 18.378 Å³ an atom). The gaps are between the points of a coarse k-mesh, and so are upper limits
method and order          E (eV)         gap (eV)  net moment (μB)  moments (μB)
HSE06+D4, lowest order    -373114.9614   1.908     0.0              O |m| 0.00 to 0.58
HSE06+D4, parallel spins  -373114.75048  1.903     20.0             O |m| 0.00 to 0.58

The lowest order's own cell after that relaxation, and its moments over 0.3 μB, polymorph S6
a =   6.5643  -0.0052   0.1947  (Å; length 6.567)
b =  -2.3035   5.9506  16.6662  (Å; length 17.846)
c =   0.0796 -20.0462   0.0857  (Å; length 20.047)
element  fractional position   moment (μB)
O        0.9164 0.7796 0.4103  +0.55
O        0.9324 0.8342 0.8882  -0.56
O        0.4452 0.7812 0.4050  -0.55
O        0.4723 0.8371 0.8848  +0.56
O        0.4708 0.9468 0.5349  +0.54
O        0.9665 0.8982 0.5623  -0.56
O        0.9762 0.9497 0.5366  -0.54
O        0.7157 0.0073 0.8883  -0.58
O        0.8100 0.0207 0.4423  +0.53
O        0.4500 0.8926 0.5573  +0.56
O        0.9164 0.7796 0.9103  -0.55
O        0.9324 0.8342 0.3882  +0.56
O        0.4452 0.7812 0.9050  +0.55
O        0.4723 0.8371 0.3848  -0.56
O        0.4708 0.9468 0.0349  -0.54
O        0.9665 0.8982 0.0623  +0.56
O        0.9762 0.9497 0.0366  +0.54
O        0.7157 0.0073 0.3883  +0.58
O        0.8100 0.0207 0.9423  -0.53
O        0.4500 0.8926 0.0573  -0.56

Starting structure, polymorph S7, as r²SCAN+rVV10 relaxed it
atoms  volume (Å³ an atom)
60     18.103

The state that goes on, after relaxation of the cell and atoms in r²SCAN+D4, polymorph S7
state    atoms  volume (Å³ an atom)  space group  E (eV)         gap (eV)  moments (μB)
start 1  60     18.564               P1           -186782.07668  1.061     O |m| 0.00 to 0.61

The primitive cell to which the supercells and wavevectors below refer, and its spins, polymorph S7
a =   6.6273  -0.0047  -0.0522  (Å; length 6.628)
b =  -0.0475  10.1072   0.0566  (Å; length 10.107)
c =  -2.4991  -0.7916  16.6437  (Å; length 16.849)
element  fractional position   moment (μB)
O        0.5477 0.8182 0.8698  +0.57
O        0.5298 0.5384 0.9731  +0.58
O        0.1101 0.9587 0.9470  +0.60
O        0.4088 0.2673 0.0083  +0.57
O        0.9024 0.3243 0.0192  +0.55

Collinear spin orders in r²SCAN, polymorph S7, with each oxygen molecule as one spin at its centre: the lowest 14 of 33, each against parallel spins in its own supercell (rows of the matrix on the primitive cell)
supercell    spins       above parallel (meV a primitive cell)  gap (eV)
100/010/001  uuudd       -4.944                                 1.03
100/011/002  uuuddddduu  -4.859                                 1.05
101/011/002  uuddddduuu  -3.894                                 1.05
101/010/002  uuddudduud  -3.871                                 1.05
101/011/002  uuududddud  -2.882                                 1.05
101/010/002  udduuduudd  -2.766                                 1.05
101/011/002  uddudduudu  -2.754                                 1.05
100/011/002  uuddudduud  -1.806                                 1.05
100/011/002  uuduuddudd  -1.792                                 1.05
100/010/001  uuduu       -1.711                                 1.04
101/010/002  uduudduddu  -1.697                                 1.04
101/010/002  uuuddddduu  -1.172                                 1.05
100/010/001  uduud       -0.768                                 1.03
100/010/001  udddu       -0.762                                 1.04

The order that is called the lowest from here on, polymorph S7
uuudd in 100/010/001





No Monte Carlo for polymorph S7, as the fit doesn't determine the couplings: it misses an order that is left out by over two fifths of the rms energy
range of the orders' energies, a spin, over k_B (K): 22.3

The lowest order after its own relaxation in r²SCAN+D4, polymorph S7
state         atoms  volume (Å³ an atom)  space group  E (eV)         gap (eV)  moments (μB)
lowest order  60     18.481               P1           -186782.11532  1.063     O |m| 0.00 to 0.59



Our DFT code, the lowest of the runs with spin–orbit coupling, polymorph S7. Fully relativistic potentials give this energy a zero of its own
Magnetization: |M| = 1.9999 μB,  M = (-0.0001, -1.9999, -0.0004) μB
E sigma→0 (E₀):  -186377.993041 eV

Our DFT code, high-frequency dielectric tensor by linear response in HSE06, polymorph S7, and the hybrid's share of exact exchange
  3.601   -0.030    0.015
 -0.030    3.287   -0.021
  0.015   -0.021    2.820
3 / trace = 3 / 9.709 = 0.309
Our DFT code warned that the k-mesh looks too coarse for this response.

On the structure relaxed in r2SCAN+EpsX+D4, polymorph S7 (60 atoms, P1, 18.013 Å³ an atom). The gaps are between the points of a coarse k-mesh, and so are upper limits
method and order                E (eV)         gap (eV)  net moment (μB)  moments (μB)
r2SCAN+EpsX+D4, lowest order    -186723.82966  3.286     2.0              O |m| 0.00 to 0.60
r2SCAN+EpsX+D4, parallel spins  -186722.75054  3.288     6.0              O |m| 0.00 to 0.59
HSE06+D4, lowest order          -186557.31317  2.005     2.0              O |m| 0.00 to 0.57
runs in which some moments turned over or changed size, to under a third, and which so ended in another state than they started in: the second row
runs in which an O₂ molecule lost its spin, a fault of convergence that leaves the energy too high and can make the gap far too small: the second row

The lowest order's own cell after that relaxation, and its moments over 0.3 μB, polymorph S7
a =   6.5232  -0.0027  -0.0101  (Å; length 6.523)
b =  -0.0441   9.9711   0.0303  (Å; length 9.971)
c =  -2.3550  -0.8230  16.6170  (Å; length 16.803)
element  fractional position   moment (μB)
O        0.4956 0.8501 0.8608  +0.57
O        0.6137 0.9208 0.9032  +0.56
O        0.4372 0.5098 0.9657  +0.57
O        0.5305 0.5548 0.9177  +0.57
O        0.1168 0.9720 0.9480  +0.60
O        0.3695 0.2455 0.0150  -0.58
O        0.4708 0.1504 0.0041  -0.56
O        0.8769 0.3285 0.0119  -0.55
O        0.9311 0.4331 0.9913  -0.59
O        0.0143 0.0399 0.9856  +0.53

Starting structure, polymorph S8, as r²SCAN+rVV10 relaxed it
atoms  volume (Å³ an atom)
60     18.209

The state that goes on, after relaxation of the cell and atoms in r²SCAN+D4, polymorph S8
state    atoms  volume (Å³ an atom)  space group  E (eV)         gap (eV)  moments (μB)
start 1  60     18.592               P1           -186782.03512  1.099     O |m| 0.00 to 0.59

The primitive cell to which the supercells and wavevectors below refer, and its spins, polymorph S8
a =   6.6302  -0.0022  -0.0239  (Å; length 6.630)
b =  -0.0322  10.1140   0.0072  (Å; length 10.114)
c =  -2.7465  -3.9523  16.6424  (Å; length 17.324)
element  fractional position   moment (μB)
O        0.9342 0.9539 0.7874  +0.57
O        0.4483 0.9637 0.7871  +0.57
O        0.8059 0.8895 0.9474  +0.58
O        0.3161 0.7208 0.8997  +0.58
O        0.8236 0.2331 0.9765  +0.59

Collinear spin orders in r²SCAN, polymorph S8, with each oxygen molecule as one spin at its centre: the lowest 14 of 36, each against parallel spins in its own supercell (rows of the matrix on the primitive cell)
supercell    spins       above parallel (meV a primitive cell)  gap (eV)
100/011/002  uuddudduud  -7.176                                 1.08
100/010/001  uuddd       -7.157                                 1.08
100/010/001  uudud       -5.896                                 1.08
101/011/002  uuddudduud  -5.040                                 1.08
100/011/002  uuuuuddddd  -4.807                                 1.08
101/010/002  uududddudu  -4.203                                 1.07
101/011/002  uuduuddudd  -4.194                                 1.08
100/011/002  uuududddud  -3.802                                 1.08
100/010/001  uuudd       -3.778                                 1.08
101/011/002  ududududud  -3.765                                 1.08
101/010/002  ududdduduu  -3.750                                 1.08
101/010/002  uduudduddu  -3.632                                 1.08
100/010/001  uuddu       -3.366                                 1.07
100/011/002  uuddddduuu  -3.331                                 1.08

The order that is called the lowest from here on, polymorph S8
uuddd in 100/010/001
It lies 0.019 meV a primitive cell above uuddudduud in 100/011/002, and is taken because a near-tie goes to the earlier supercell in a fixed list, and to parallel spins.





No Monte Carlo for polymorph S8, as the fit doesn't determine the couplings: it misses an order that is left out by over two fifths of the rms energy
range of the orders' energies, a spin, over k_B (K): 23.8

The lowest order after its own relaxation in r²SCAN+D4, polymorph S8
state         atoms  volume (Å³ an atom)  space group  E (eV)         gap (eV)  moments (μB)
lowest order  60     18.556               P1           -186782.05126  1.103     O |m| 0.00 to 0.59


Our DFT code, the lowest of the runs with spin–orbit coupling, polymorph S8. Fully relativistic potentials give this energy a zero of its own
Magnetization: |M| = 1.9997 μB,  M = (-1.3035, -0.9648, +1.1701) μB
E sigma→0 (E₀):  -186377.958405 eV

Our DFT code, high-frequency dielectric tensor by linear response in HSE06, polymorph S8, and the hybrid's share of exact exchange
  3.578   -0.038    0.032
 -0.038    3.258    0.001
  0.032    0.001    2.833
3 / trace = 3 / 9.670 = 0.31
Our DFT code warned that the k-mesh looks too coarse for this response.

On the structure relaxed in r2SCAN+EpsX+D4, polymorph S8 (60 atoms, P1, 18.054 Å³ an atom). The gaps are between the points of a coarse k-mesh, and so are upper limits
method and order                E (eV)         gap (eV)  net moment (μB)  moments (μB)
r2SCAN+EpsX+D4, lowest order    -186723.60841  3.33      -2.0             O |m| 0.00 to 0.59
r2SCAN+EpsX+D4, parallel spins  -186723.5982   3.33      10.0             O |m| 0.00 to 0.59
HSE06+D4, lowest order          -186557.25684  2.038     -2.0             O |m| 0.00 to 0.57

The lowest order's own cell after that relaxation, and its moments over 0.3 μB, polymorph S8
a =   6.5263  -0.0025  -0.0199  (Å; length 6.526)
b =  -0.0322   9.9672   0.0217  (Å; length 9.967)
c =  -2.6927  -3.8718  16.6528  (Å; length 17.308)
element  fractional position   moment (μB)
O        0.9466 0.9654 0.7906  +0.57
O        0.0203 0.0555 0.8446  +0.57
O        0.4569 0.9710 0.7988  +0.57
O        0.5343 0.0813 0.8287  +0.57
O        0.7653 0.8851 0.9437  -0.59
O        0.3082 0.7128 0.9000  -0.58
O        0.2061 0.8100 0.8986  -0.56
O        0.8275 0.2298 0.9811  -0.59
O        0.9373 0.1832 0.0287  -0.54
O        0.6439 0.9430 0.9816  -0.54
